# A search for the first reaction for F1-1: K6CaPbSe4O12F2

Its self-consistent runs, the preliminary ones and those for corrections included. Energies and band edges depend on the cutoff and k-points, and different programs and functionals share no zero
| Program | Functional | Cutoff (eV) | Cell | Å³/atom | k-points | Energy (eV) | Pressure (GPa) | Largest force (eV/Å) |
| --- | --- | --- | --- | --- | --- | --- | --- | --- |
| VASP | r2scan+rvv10 (spin) | 500 | Ca1F2 | 13.533 | 10 | −30.16720 |  | 0.0000 |
| VASP | r2scan+rvv10 | 600 | Ca1F2 | 13.219 | 8 | −30.17697 | 0.034 | 0.0000 |
| VASP | r2scan+rvv10 | 600 | Ca1F2 | 13.219 | 29 | −30.17707 | 0.015 | 0.0000 |
| VASP | r2scan+rvv10 (spin) | 500 | K4Se2O6 | 18.960 | 8 | −115.28566 |  | 0.1335 |
| VASP | r2scan+rvv10 | 600 | K4Se2O6 | 18.366 | 6 | −115.31293 | −0.014 | 0.0035 |
| VASP | r2scan+rvv10 | 600 | K4Se2O6 | 18.366 | 23 | −115.31324 | 0.005 | 0.0033 |
| VASP | r2scan+rvv10 (spin) | 500 | Pb2Se2O6 | 15.970 | 14 | −185.67066 |  | 0.1150 |
| VASP | r2scan+rvv10 | 600 | Pb2Se2O6 | 15.567 | 11 | −185.69575 | 0.042 | 0.0100 |
| VASP | r2scan+rvv10 | 600 | Pb2Se2O6 | 15.567 | 48 | −185.69539 | 0.017 | 0.0103 |
| VASP | r2scan+rvv10 | 600 | O1H2 | 650.000 | 1 | −15.06425 | −0.002 | 0.0013 |
| VASP | r2scan+rvv10 | 600 | O1H2 | 650.000 | 1 | −15.06427 | −0.002 | 0.0012 |
| VASP | r2scan+rvv10 (spin) | 500 | H24O12 | 7.553 | 6 | −189.25167 |  | 0.1471 |
| VASP | r2scan+rvv10 | 600 | H24O12 | 7.623 | 6 | −189.36404 | 0.038 | 0.0119 |
| VASP | r2scan+rvv10 | 600 | H24O12 | 7.623 | 16 | −189.36342 | −0.243 | 0.0127 |
| VASP | r2scan+rvv10 (spin) | 500 | H24O12 | 7.799 | 6 | −189.14530 |  | 0.1302 |
| VASP | r2scan+rvv10 | 600 | H24O12 | 7.701 | 6 | −189.29031 | 0.011 | 0.0062 |
| VASP | r2scan+rvv10 | 600 | H24O12 | 7.701 | 18 | −189.29003 | −0.193 | 0.0065 |
| VASP | r2scan+rvv10 (spin) | 500 | H8O4 | 6.227 | 12 | −63.04217 |  | 0.1829 |
| VASP | r2scan+rvv10 | 600 | H8O4 | 6.064 | 12 | −63.09340 | 0.126 | 0.0226 |
| VASP | r2scan+rvv10 | 600 | H8O4 | 6.064 | 40 | −63.09294 | −0.169 | 0.0225 |
| VASP | r2scan+rvv10 (spin) | 500 | Ca1H12Se1O9 | 9.921 | 6 | −148.10787 |  | 0.1889 |
| VASP | r2scan+rvv10 | 600 | Ca1H12Se1O9 | 9.628 | 6 | −148.19344 | −0.078 | 0.0376 |
| VASP | r2scan+rvv10 | 600 | Ca1H12Se1O9 | 9.628 | 19 | −148.19341 | −0.236 | 0.0375 |
| VASP | r2scan+rvv10 (spin) | 500 | K4H32O16F4 | 10.763 | 6 | −320.11839 |  | 0.1766 |
| VASP | r2scan+rvv10 | 600 | K4H32O16F4 | 10.191 | 4 | −320.36150 | 0.056 | 0.0204 |
| VASP | r2scan+rvv10 | 600 | K4H32O16F4 | 10.191 | 20 | −320.36442 | −0.050 | 0.0174 |
| VASP | r2scan+rvv10 (spin) | 500 | Pb8Se8O24 | 16.128 | 5 | −742.68231 |  | 0.1738 |
| VASP | r2scan+rvv10 | 600 | Pb8Se8O24 | 15.611 | 4 | −742.81296 | 0.025 | 0.0294 |
| VASP | r2scan+rvv10 | 600 | Pb8Se8O24 | 15.611 | 14 | −742.81479 | −0.004 | 0.0306 |
| VASP | r2scan+rvv10 (spin) | 500 | K2Ca1Se2O6 | 16.589 | 5 | −111.32068 |  | 0.1842 |
| VASP | r2scan+rvv10 | 600 | K2Ca1Se2O6 | 16.227 | 5 | −111.33976 | 0.027 | 0.0061 |
| VASP | r2scan+rvv10 | 600 | K2Ca1Se2O6 | 16.227 | 20 | −111.33979 | 0.014 | 0.0060 |
| VASP | r2scan+rvv10 (spin) | 500 | K2H8O4F2 | 11.599 | 12 | −97.01897 |  | 0.2134 |
| VASP | r2scan+rvv10 | 600 | K2H8O4F2 | 11.161 | 9 | −97.07047 | 0.001 | 0.0181 |
| VASP | r2scan+rvv10 | 600 | K2H8O4F2 | 11.161 | 30 | −97.07146 | −0.080 | 0.0180 |
| VASP | r2scan+rvv10 (spin) | 500 | K4H36O20 | 9.516 | 6 | −341.14071 |  | 0.2480 |
| VASP | r2scan+rvv10 | 600 | K4H36O20 | 8.721 | 5 | −341.57196 | −0.006 | 0.0092 |
| VASP | r2scan+rvv10 | 600 | K4H36O20 | 8.721 | 20 | −341.57396 | −0.171 | 0.0108 |
| VASP | r2scan+rvv10 (spin) | 500 | K2H2Se2O6 | 14.283 | 19 | −102.00519 |  | 0.1883 |
| VASP | r2scan+rvv10 | 600 | K2H2Se2O6 | 13.694 | 14 | −102.04801 | −0.005 | 0.0150 |
| VASP | r2scan+rvv10 | 600 | K2H2Se2O6 | 13.694 | 68 | −102.04808 | −0.040 | 0.0148 |
